# Phonons of SnCl2 in DFT: K2Tl2Ag2Sn9Au3Cl27

Calculated with VASP (r²SCAN+rVV10) and phonopy.

## The displacements

| Run | Atom | Displacement (Å) | Energy above the undisplaced cell (meV) | Restoring force over displacement (eV/Å²) | Electronic steps |
| --- | --- | --- | --- | --- | --- |
| 1 | Cl 1 | 0.0134 0.0148 0.0000 | 0.66 | 2.522 | 12 |
| 2 | Cl 1 | −0.0129 0.0000 0.0153 | −0.11 | 2.430 | 10 |
| 3 | Cl 5 | 0.0134 0.0148 0.0000 | 1.17 | 3.184 | 13 |
| 4 | Cl 5 | −0.0129 0.0000 0.0153 | 1.41 | 3.411 | 14 |
| 5 | Sn 33 | 0.0134 0.0148 0.0000 | 0.62 | 3.110 | 13 |
| 6 | Sn 33 | −0.0129 0.0000 0.0153 | 1.15 | 4.536 | 15 |
| 7 | Cl 1 | −0.0134 −0.0148 0.0000 | 0.36 | 2.550 | 13 |
| 8 | Cl 1 | 0.0129 0.0000 −0.0153 | 1.07 | 2.448 | 13 |
| 9 | Cl 5 | −0.0134 −0.0148 0.0000 | 0.10 | 3.141 | 13 |
| 10 | Cl 5 | 0.0129 0.0000 −0.0153 | −0.04 | 3.507 | 12 |
| 11 | Sn 33 | −0.0134 −0.0148 0.0000 | 0.63 | 3.156 | 14 |
| 12 | Sn 33 | 0.0129 0.0000 −0.0153 | 0.70 | 4.880 | 13 |

## The run that the report quotes

```
DAV:   7    -0.631176644473E+03    0.55882E-03   -0.92337E-04   936   0.181E-01    0.480E-02
DAV:   8    -0.631176369658E+03    0.27481E-03   -0.11369E-04   904   0.826E-02    0.326E-02
DAV:   9    -0.631176167415E+03    0.20224E-03   -0.59524E-05   848   0.658E-02    0.936E-03
DAV:  10    -0.631176112570E+03    0.54845E-04   -0.18164E-05   688   0.303E-02    0.960E-03
DAV:  11    -0.631176107213E+03    0.53564E-05   -0.13185E-06   400   0.224E-02    0.412E-03
DAV:  12    -0.631176095455E+03    0.11758E-04   -0.12601E-06   400   0.154E-02    0.243E-03
DAV:  13    -0.631176094652E+03    0.80224E-06   -0.11434E-06   400   0.203E-02
   1 F= -.63117609E+03 E0= -.63117609E+03  d E =-.583581E-18
```

```
  FREE ENERGIE OF THE ION-ELECTRON SYSTEM (eV)
  ---------------------------------------------------
  free  energy   TOTEN  =      -631.17609465 eV

  energy  without entropy=     -631.17609465  energy(sigma->0) =     -631.17609465
 POSITION                                       TOTAL-FORCE (eV/Angst)
 -----------------------------------------------------------------------------------
     -7.64312      7.56953      7.87686        -0.015970      0.002370      0.031710
     -7.64312      3.24408      7.87686        -0.015970     -0.002370      0.031710
      0.17967      7.56953      7.87686        -0.012302      0.000441      0.028532
     -7.64312     11.89497      7.87686        -0.012302     -0.000441      0.028532
     -2.79217      7.56953      0.71886        -0.041291      0.000215     -0.076935
     -2.79217      3.24408      0.71886        -0.041291     -0.000215     -0.076935
      5.03062      7.56953      0.71886        -0.038145     -0.000269     -0.080973
     -2.79217     11.89497      0.71886        -0.038145      0.000269     -0.080973
     -3.73173      7.56953      6.06144        -0.004916      0.003501     -0.031803
     -3.73173      3.24408      6.06144        -0.004916     -0.003501     -0.031803
    -11.55452      7.56953      6.06144        -0.015074      0.001154     -0.027916
     -3.73173     11.89497      6.06144        -0.015074     -0.001154     -0.027916
     -0.17967      5.40681      1.41534         0.011966      0.000000     -0.025939
     -8.00245      9.73225      1.41534         0.012400     -0.001809     -0.027631
     -0.17967     14.05770      1.41534         0.014673      0.000000     -0.027269
     -0.17967      9.73225      1.41534         0.012400      0.001809     -0.027631
     -5.03062      5.40681      8.57334         0.037829      0.000000      0.083672
    -12.85341      9.73225      8.57334         0.039351     -0.002276      0.079710
     -5.03062     14.05770      8.57334         0.038830      0.000000      0.080735
     -5.03062      9.73225      8.57334         0.039351      0.002276      0.079710
     -1.11922      5.40681      5.36496         0.036624      0.000000     -0.081586
     -8.94201      9.73225      5.36496         0.038625      0.005888     -0.082536
     -8.94201      5.40681      5.36496         0.032666     -0.000000     -0.086236
     -1.11922      9.73225      5.36496         0.038625     -0.005888     -0.082536
     -6.70357      7.56953      3.92724        -0.041182      0.010167      0.068245
      1.11922     11.89497      3.92724        -0.041182     -0.010167      0.068245
      1.11922      7.56953      3.92724        -0.041153      0.000182      0.080764
     -6.70357     11.89497      3.92724        -0.041153     -0.000182      0.080764
     -4.09106      5.40681      3.23076         0.042439      0.000000     -0.029805
      3.73173      9.73225      3.23076         0.013458      0.002677      0.027833
     -4.09106     14.05770      3.23076         0.011726      0.000000      0.029188
     -4.09106      9.73225      3.23076         0.013458     -0.002677      0.027833
     -5.70291      5.40681      5.29914        -0.051145     -0.000000      0.071338
      2.10700      9.73225      5.31444        -0.000712     -0.000967     -0.010979
     -5.71579     14.05770      5.31444         0.003628      0.000000     -0.013117
     -5.71579      9.73225      5.31444        -0.000712      0.000967     -0.010979
     -2.10700      7.56953      3.97776         0.012971      0.017532      0.018607
     -2.10700      3.24408      3.97776         0.012971     -0.017532      0.018607
     -9.92979      7.56953      3.97776         0.002447     -0.010652      0.015855
     -2.10700     11.89497      3.97776         0.002447      0.010652      0.015855
     -6.01839      7.56953      0.66834        -0.002757      0.004336     -0.015935
      1.80440     11.89497      0.66834        -0.002757     -0.004336     -0.015935
      1.80440      7.56953      0.66834         0.000184     -0.006452     -0.018928
      1.80440      3.24408      0.66834         0.000184      0.006452     -0.018928
     -9.62719     14.05770      8.62386        -0.005096     -0.000000      0.014726
     -9.62719      9.73225      8.62386         0.003093     -0.001731      0.012519
     -9.62719      5.40681      8.62386         0.007808      0.000000      0.004010
     -1.80440      9.73225      8.62386         0.003093      0.001731      0.012519
 -----------------------------------------------------------------------------------
    total drift:                                0.000351     -0.000050      0.000162
```

## Frequencies at the wave vectors that the supercell holds, in THz

(−0.250, 0.500, 0.500): 0.85 0.85 1.36 1.36 1.43 1.43 1.60 1.60 2.08 2.08 2.17 2.17 2.63 2.63 2.71 2.71 3.37 3.37 3.80 3.80 4.30 4.30 4.62 4.62 4.85 4.85 5.02 5.02 5.22 5.22 6.02 6.02 6.48 6.48 7.15 7.15

(0.500, 0.000, 0.000): 0.87 0.87 1.12 1.12 1.56 1.56 1.95 1.95 2.11 2.11 2.39 2.39 2.72 2.72 2.76 2.76 3.52 3.52 3.79 3.79 4.37 4.37 4.58 4.58 4.63 4.63 4.79 4.79 4.99 4.99 5.84 5.84 6.58 6.58 6.69 6.69

Further known sources of error: the mesh of k-points or wave vectors.
